# Isotope shifts of the vibrations: In2Ni3Si3, polymorph S8

The nominal charges in In2Ni3Si3 are In +3, Ni +2 and Si -4.

Settings, polymorph S8 of In2Ni3Si3
Our DFT code, 500 eV, 0 K, no spin or spin–orbit coupling; structure and forces: r²SCAN+rVV10
occupations: Gaussian smearing of 0.1 eV; no gap in r²SCAN+rVV10 on the 10×8×2 k-mesh
not calculated: anharmonicity, mixtures of isotopes

Largest harmonic isotope shift of an unmixed mode for each substitution, polymorph S8 of In2Ni3Si3
isotope  cm⁻¹   symmetry  element's share  shift (cm⁻¹)
³⁰Si     399.3  A         78%              -11.99
⁶²Ni     400.4  A         78%              -10.22
